# More states and competing phases in DFT: Ba5Mg4Br18

DFT here is VASP in r²SCAN+rVV10.

S9, as DFT relaxed it:
P1; a 6.916, b 8.116, c 30.456, α 94.0, β 95.6, γ 91.0
Ba 0.106 0.880 0.957
Ba 0.281 0.470 0.639
Ba 0.696 0.972 0.634
Ba 0.835 0.809 0.806
Ba 0.254 0.312 0.804
Ba 0.726 0.720 0.471
Ba 0.140 0.233 0.466
Ba 0.553 0.913 0.099
Ba 0.606 0.503 0.245
Ba 0.033 0.027 0.243
Mg 0.709 0.346 0.552
Mg 0.632 0.327 0.997
Mg 0.267 0.892 0.721
Mg 0.813 0.440 0.888
Mg 0.183 0.501 0.052
Mg 0.039 0.396 0.160
Mg 0.150 0.793 0.381
Mg 0.597 0.942 0.330
Br 0.954 0.066 0.736
Br 0.964 0.458 0.972
Br 0.388 0.935 0.805
Br 0.026 0.516 0.538
Br 0.148 0.611 0.872
Br 0.686 0.741 0.901
Br 0.507 0.288 0.912
Br 0.431 0.184 0.705
Br 0.393 0.180 0.567
Br 0.992 0.135 0.876
Br 0.872 0.050 0.537
Br 0.825 0.357 0.637
Br 0.547 0.646 0.567
Br 0.711 0.416 0.804
Br 0.147 0.850 0.636
Br 0.735 0.028 0.001
Br 0.582 0.718 0.705
Br 0.107 0.597 0.737
Br 0.147 0.420 0.245
Br 0.590 0.340 0.467
Br 0.747 0.219 0.308
Br 0.478 0.621 0.012
Br 0.280 0.081 0.355
Br 0.993 0.520 0.404
Br 0.828 0.988 0.406
Br 0.858 0.702 0.174
Br 0.861 0.391 0.080
Br 0.464 0.656 0.356
Br 0.322 0.207 0.033
Br 0.355 0.544 0.135
Br 0.085 0.805 0.060
Br 0.913 0.754 0.307
Br 0.207 0.106 0.151
Br 0.287 0.858 0.464
Br 0.724 0.211 0.176
Br 0.459 0.876 0.246
Ba has 8 or 9 Br at 3.17–3.81 Å; Mg has 6 Br at 2.55–2.88 Å.

The relaxation of S9 on the coarser k-mesh, printed by the script:
step   energy/eV  volume/Å³  force/(eV/Å)  pressure/GPa  cycles
   1  -891.74927   1676.008        0.1111         0.532       9
   2   -891.7566   1709.732        0.1051         0.059       9
   3  -891.79248   1696.327        0.0315         0.027       9

VASP's OSZICAR for S9, on the final 4×3×1 k-mesh:
       N       E                     dE             d eps       ncg     rms          rms(c)
DAV:   1    -0.891866295239E+03   -0.89187E+03   -0.10668E+01  4095   0.816E+00    0.222E+00
DAV:   2    -0.891866235687E+03    0.59552E-04   -0.72996E-01  5865   0.325E+00    0.153E+00
DAV:   3    -0.891812866957E+03    0.53369E-01   -0.30063E-01  5010   0.110E+00    0.397E-01
DAV:   4    -0.891814531944E+03   -0.16650E-02   -0.66154E-02  4665   0.487E-01    0.260E-01
DAV:   5    -0.891814532940E+03   -0.99562E-06   -0.42339E-03  5655   0.181E-01    0.153E-01
DAV:   6    -0.891814098514E+03    0.43443E-03   -0.18061E-03  4860   0.787E-02    0.329E-02
DAV:   7    -0.891814134851E+03   -0.36337E-04   -0.39750E-04  5325   0.460E-02    0.204E-02
DAV:   8    -0.891814141334E+03   -0.64826E-05   -0.99506E-05  4665   0.203E-02
   1 F= -.89181414E+03 E0= -.89181414E+03  d E =-.108034E-15

S10, as DFT relaxed it:
P-1; a 7.835, b 14.522, c 15.898, α 103.9, β 103.3, γ 90.3
Ba 2i 0.836 0.689 0.839
Ba 2i 0.342 0.463 0.830
Ba 2i 0.814 0.189 0.823
Ba 2i 0.317 0.965 0.834
Ba 2i 0.190 0.885 0.495
Mg 2i 0.490 0.248 0.994
Mg 2i 0.169 0.585 0.341
Mg 2i 0.059 0.375 0.450
Mg 2i 0.183 0.113 0.343
Br 2i 0.317 0.287 0.386
Br 2i 0.415 0.240 0.822
Br 2i 0.231 0.545 0.504
Br 2i 0.670 0.590 0.974
Br 2i 0.098 0.324 0.605
Br 2i 0.575 0.514 0.703
Br 2i 0.060 0.575 0.708
Br 2i 0.640 0.258 0.634
Br 2i 0.203 0.654 0.978
Br 2i 0.553 0.245 0.162
Br 2i 0.052 0.597 0.172
Br 2i 0.239 0.103 0.507
Br 2i 0.662 0.087 0.964
Br 2i 0.131 0.794 0.645
Br 2i 0.537 0.985 0.681
Br 2i 0.029 0.056 0.690
Br 2i 0.175 0.152 0.964
Br 2i 0.086 0.095 0.171
Ba has 7 or 8 Br at 3.09–3.71 Å; Mg has 6 Br at 2.58–2.83 Å.

The relaxation of S10 on the coarser k-mesh, printed by the script:
step   energy/eV  volume/Å³  force/(eV/Å)  pressure/GPa  cycles
   1  -891.69527   1688.191        0.0983         0.502       8
   2  -891.70425   1717.371        0.0891         0.145       9
   3  -891.73976   1706.112        0.0148         0.059       9
   4  -891.74132   1705.034        0.0046         0.017      12

VASP's OSZICAR for S10, on the final 3×2×2 k-mesh:
       N       E                     dE             d eps       ncg     rms          rms(c)
DAV:   1    -0.891837761216E+03   -0.89184E+03   -0.10686E+01  4575   0.816E+00    0.228E+00
DAV:   2    -0.891827035536E+03    0.10726E-01   -0.69782E-01  6720   0.311E+00    0.151E+00
DAV:   3    -0.891771332341E+03    0.55703E-01   -0.35024E-01  5535   0.103E+00    0.429E-01
DAV:   4    -0.891771107031E+03    0.22531E-03   -0.62598E-02  5490   0.506E-01    0.272E-01
DAV:   5    -0.891771057363E+03    0.49668E-04   -0.37098E-03  6345   0.159E-01    0.152E-01
DAV:   6    -0.891770686361E+03    0.37100E-03   -0.15186E-03  5460   0.711E-02    0.320E-02
DAV:   7    -0.891770724735E+03   -0.38373E-04   -0.36705E-04  6300   0.411E-02    0.209E-02
DAV:   8    -0.891770733817E+03   -0.90826E-05   -0.51670E-05  4500   0.148E-02
   1 F= -.89177073E+03 E0= -.89177073E+03  d E =-.182802E-19

S11, as DFT relaxed it:
P1; a 7.006, b 8.075, c 30.274, α 88.1, β 85.7, γ 89.9
Ba 0.055 0.094 0.033
Ba 0.083 0.780 0.361
Ba 0.504 0.280 0.365
Ba 0.632 0.496 0.188
Ba 0.047 0.998 0.198
Ba 0.548 0.465 0.528
Ba 0.968 0.951 0.533
Ba 0.402 0.133 0.890
Ba 0.449 0.591 0.754
Ba 0.886 0.064 0.754
Mg 0.522 0.871 0.448
Mg 0.567 0.634 0.009
Mg 0.060 0.395 0.280
Mg 0.589 0.909 0.112
Mg 0.071 0.513 0.950
Mg 0.900 0.657 0.840
Mg 0.981 0.359 0.619
Mg 0.436 0.186 0.669
Br 0.747 0.223 0.263
Br 0.892 0.491 0.028
Br 0.170 0.395 0.196
Br 0.837 0.696 0.462
Br 0.913 0.754 0.122
Br 0.423 0.623 0.090
Br 0.315 0.118 0.109
Br 0.226 0.095 0.295
Br 0.209 0.043 0.433
Br 0.796 0.194 0.125
Br 0.691 0.162 0.463
Br 0.632 0.896 0.363
Br 0.356 0.576 0.433
Br 0.494 0.871 0.198
Br 0.950 0.396 0.365
Br 0.649 0.945 0.022
Br 0.376 0.561 0.295
Br 0.891 0.688 0.265
Br 0.996 0.670 0.753
Br 0.411 0.842 0.534
Br 0.585 0.899 0.691
Br 0.391 0.361 0.981
Br 0.114 0.058 0.646
Br 0.825 0.640 0.597
Br 0.661 0.171 0.594
Br 0.718 0.367 0.825
Br 0.767 0.666 0.924
Br 0.300 0.483 0.645
Br 0.261 0.795 0.966
Br 0.220 0.509 0.863
Br 0.959 0.210 0.934
Br 0.751 0.366 0.693
Br 0.075 0.944 0.844
Br 0.113 0.328 0.536
Br 0.591 0.850 0.823
Br 0.312 0.213 0.754
Ba has 7 or 8 Br at 3.05–3.76 Å; Mg has 6 Br at 2.56–2.88 Å.

The relaxation of S11 on the coarser k-mesh, printed by the script:
step   energy/eV  volume/Å³  force/(eV/Å)  pressure/GPa  cycles
   1  -891.69128   1686.996        0.1072          0.52       9
   2  -891.70168   1720.951        0.1045         0.054      11
   3  -891.73419   1706.899        0.0112          0.02       9

VASP's OSZICAR for S11, on the final 4×3×1 k-mesh:
       N       E                     dE             d eps       ncg     rms          rms(c)
DAV:   1    -0.891807524777E+03   -0.89181E+03   -0.10603E+01  4080   0.819E+00    0.218E+00
DAV:   2    -0.891818091731E+03   -0.10567E-01   -0.91046E-01  5760   0.331E+00    0.154E+00
DAV:   3    -0.891754617240E+03    0.63474E-01   -0.24167E-01  5340   0.108E+00    0.369E-01
DAV:   4    -0.891759766364E+03   -0.51491E-02   -0.64430E-02  5040   0.468E-01    0.260E-01
DAV:   5    -0.891759364757E+03    0.40161E-03   -0.36205E-03  5490   0.165E-01    0.127E-01
DAV:   6    -0.891759169577E+03    0.19518E-03   -0.10900E-03  4830   0.818E-02    0.283E-02
DAV:   7    -0.891759202542E+03   -0.32966E-04   -0.48097E-04  5610   0.499E-02    0.229E-02
DAV:   8    -0.891759209927E+03   -0.73847E-05   -0.14823E-04  4545   0.212E-02
   1 F= -.89175921E+03 E0= -.89175921E+03  d E =-.702446E-24

S12, as DFT relaxed it:
P-1; a 8.303, b 14.235, c 15.026, α 78.6, β 86.6, γ 89.8
Ba 2i 0.220 0.381 0.767
Ba 2i 0.678 0.680 0.785
Ba 2i 0.887 0.287 0.447
Ba 2i 0.205 0.913 0.767
Ba 2i 0.698 0.178 0.785
Mg 2i 0.634 0.459 0.613
Mg 2i 0.085 0.626 0.947
Mg 2i 0.619 0.961 0.603
Mg 2i 0.096 0.131 0.953
Br 2i 0.425 0.540 0.212
Br 2i 0.648 0.281 0.101
Br 2i 0.481 0.293 0.633
Br 2i 0.793 0.548 0.000
Br 2i 0.914 0.305 0.900
Br 2i 0.089 0.634 0.363
Br 2i 0.336 0.532 0.573
Br 2i 0.244 0.372 0.417
Br 2i 0.057 0.597 0.777
Br 2i 0.424 0.040 0.216
Br 2i 0.619 0.788 0.085
Br 2i 0.429 0.796 0.638
Br 2i 0.799 0.048 0.000
Br 2i 0.913 0.800 0.895
Br 2i 0.104 0.145 0.352
Br 2i 0.344 0.054 0.569
Br 2i 0.187 0.895 0.404
Br 2i 0.084 0.127 0.781
Ba has 7 or 8 Br at 3.11–3.76 Å; Mg has 6 Br at 2.56–2.90 Å.

The relaxation of S12 on the coarser k-mesh, printed by the script:
step   energy/eV  volume/Å³  force/(eV/Å)  pressure/GPa  cycles
   1  -891.59438   1717.106        0.1032         0.491       9
   2  -891.60412   1751.677        0.1013          0.01      11
   3  -891.63658   1737.815        0.0086         0.014       9

VASP's OSZICAR for S12, on the final 3×2×2 k-mesh:
       N       E                     dE             d eps       ncg     rms          rms(c)
DAV:   1    -0.891723834098E+03   -0.89172E+03   -0.10736E+01  4560   0.811E+00    0.224E+00
DAV:   2    -0.891716712383E+03    0.71217E-02   -0.71052E-01  6720   0.327E+00    0.149E+00
DAV:   3    -0.891659506817E+03    0.57206E-01   -0.32902E-01  5505   0.100E+00    0.406E-01
DAV:   4    -0.891660468697E+03   -0.96188E-03   -0.59587E-02  5580   0.498E-01    0.269E-01
DAV:   5    -0.891660309482E+03    0.15922E-03   -0.33014E-03  6345   0.149E-01    0.142E-01
DAV:   6    -0.891660135865E+03    0.17362E-03   -0.81627E-04  5415   0.583E-02    0.445E-02
DAV:   7    -0.891660137403E+03   -0.15381E-05   -0.52234E-04  6450   0.419E-02    0.243E-02
DAV:   8    -0.891660136545E+03    0.85807E-06   -0.83124E-05  5145   0.189E-02
   1 F= -.89166014E+03 E0= -.89166014E+03  d E =-.839930E-31

S13, as DFT relaxed it:
P1; a 6.954, b 8.182, c 30.796, α 88.5, β 89.3, γ 89.8
Ba 0.191 0.778 0.157
Ba 0.768 0.264 0.154
Ba 0.227 0.699 0.839
Ba 0.806 0.186 0.835
Ba 0.716 0.412 0.676
Ba 0.292 0.901 0.671
Ba 0.702 0.048 0.321
Ba 0.714 0.597 0.448
Ba 0.291 0.559 0.318
Ba 0.293 0.043 0.464
Mg 0.759 0.800 0.755
Mg 0.272 0.267 0.921
Mg 0.757 0.408 0.973
Mg 0.721 0.693 0.072
Mg 0.237 0.553 0.020
Mg 0.231 0.168 0.238
Mg 0.251 0.330 0.590
Mg 0.782 0.176 0.539
Br 0.604 0.145 0.943
Br 0.319 0.156 0.155
Br 0.093 0.266 0.998
Br 0.441 0.632 0.742
Br 0.573 0.391 0.050
Br 0.886 0.966 0.092
Br 0.051 0.497 0.095
Br 0.106 0.996 0.902
Br 0.079 0.968 0.769
Br 0.389 0.817 0.051
Br 0.589 0.094 0.741
Br 0.674 0.809 0.840
Br 0.930 0.506 0.771
Br 0.901 0.696 0.996
Br 0.369 0.322 0.840
Br 0.627 0.640 0.154
Br 0.944 0.464 0.899
Br 0.423 0.571 0.944
Br 0.142 0.679 0.468
Br 0.846 0.789 0.672
Br 0.647 0.890 0.515
Br 0.917 0.991 0.224
Br 0.109 0.037 0.566
Br 0.415 0.603 0.610
Br 0.581 0.132 0.612
Br 0.506 0.322 0.388
Br 0.554 0.329 0.253
Br 0.918 0.454 0.569
Br 0.063 0.463 0.224
Br 0.132 0.179 0.321
Br 0.407 0.870 0.253
Br 0.458 0.349 0.515
Br 0.871 0.676 0.342
Br 0.156 0.279 0.672
Br 0.437 0.837 0.383
Br 0.905 0.233 0.458
Ba has 7 or 8 Br at 3.12–3.66 Å; Mg has 6 Br at 2.59–2.88 Å.

The relaxation of S13 on the coarser k-mesh, printed by the script:
step   energy/eV  volume/Å³  force/(eV/Å)  pressure/GPa  cycles
   1  -891.56764   1731.287        0.0986         0.491       9
   2  -891.57708   1766.125        0.0894         0.073      10
   3  -891.60913   1751.496        0.0056         0.021      10

VASP's OSZICAR for S13, on the final 4×3×1 k-mesh:
       N       E                     dE             d eps       ncg     rms          rms(c)
DAV:   1    -0.891693871814E+03   -0.89169E+03   -0.10699E+01  4080   0.810E+00    0.225E+00
DAV:   2    -0.891695409487E+03   -0.15377E-02   -0.85616E-01  5880   0.335E+00    0.152E+00
DAV:   3    -0.891629101271E+03    0.66308E-01   -0.25460E-01  4905   0.100E+00    0.373E-01
DAV:   4    -0.891633871379E+03   -0.47701E-02   -0.60042E-02  4710   0.459E-01    0.257E-01
DAV:   5    -0.891633715932E+03    0.15545E-03   -0.45410E-03  5865   0.183E-01    0.130E-01
DAV:   6    -0.891633588647E+03    0.12728E-03   -0.50808E-04  4710   0.723E-02    0.432E-02
DAV:   7    -0.891633592412E+03   -0.37650E-05   -0.65599E-04  5310   0.493E-02    0.248E-02
DAV:   8    -0.891633594160E+03   -0.17475E-05   -0.11884E-04  4740   0.227E-02
   1 F= -.89163359E+03 E0= -.89163359E+03  d E =-.186221E-27

S14, as DFT relaxed it:
P1; a 7.126, b 8.267, c 15.130, α 86.6, β 78.8, γ 89.4
Ba 0.728 0.257 0.742
Ba 0.161 0.775 0.712
Ba 0.954 0.587 0.046
Ba 0.872 0.152 0.281
Ba 0.312 0.680 0.275
Mg 0.600 0.847 0.885
Mg 0.434 0.100 0.099
Mg 0.259 0.370 0.547
Mg 0.772 0.551 0.449
Br 0.435 0.048 0.278
Br 0.596 0.898 0.709
Br 0.939 0.831 0.406
Br 0.927 0.998 0.867
Br 0.419 0.670 0.492
Br 0.078 0.098 0.593
Br 0.907 0.549 0.601
Br 0.241 0.372 0.145
Br 0.411 0.123 0.928
Br 0.610 0.259 0.488
Br 0.815 0.566 0.856
Br 0.765 0.236 0.080
Br 0.313 0.658 0.898
Br 0.114 0.376 0.396
Br 0.582 0.800 0.070
Br 0.311 0.397 0.710
Br 0.098 0.907 0.138
Br 0.744 0.538 0.271
Ba has 7 or 8 Br at 3.09–3.63 Å; Mg has 6 Br at 2.55–2.90 Å.

The relaxation of S14 on the coarser k-mesh, printed by the script:
step   energy/eV  volume/Å³  force/(eV/Å)  pressure/GPa  cycles
   1  -445.75491    862.594         0.103         0.491       9
   2  -445.75927    879.961        0.1017         0.011      11
   3  -445.77657    872.912        0.0076        -0.002       9

VASP's OSZICAR for S14, on the final 4×3×2 k-mesh:
       N       E                     dE             d eps       ncg     rms          rms(c)
DAV:   1    -0.445810146507E+03   -0.44581E+03   -0.53634E+00  4024   0.867E+00    0.149E+00
DAV:   2    -0.445816182417E+03   -0.60359E-02   -0.42207E-01  5552   0.275E+00    0.114E+00
DAV:   3    -0.445791810296E+03    0.24372E-01   -0.20307E-01  4656   0.114E+00    0.382E-01
DAV:   4    -0.445789320069E+03    0.24902E-02   -0.40464E-02  4808   0.631E-01    0.188E-01
DAV:   5    -0.445789640385E+03   -0.32032E-03   -0.19449E-03  5184   0.172E-01    0.117E-01
DAV:   6    -0.445789332876E+03    0.30751E-03   -0.11355E-03  4680   0.823E-02    0.250E-02
DAV:   7    -0.445789356219E+03   -0.23342E-04   -0.21018E-04  5056   0.443E-02    0.128E-02
DAV:   8    -0.445789359203E+03   -0.29849E-05   -0.27448E-05  3704   0.177E-02
   1 F= -.44578936E+03 E0= -.44578936E+03  d E =-.467317E-19

S15, as DFT relaxed it:
P1; a 7.108, b 15.868, c 15.899, α 103.5, β 102.6, γ 90.2
Ba 0.082 0.005 0.070
Ba 0.504 0.752 0.077
Ba 0.390 0.578 0.726
Ba 0.820 0.830 0.730
Ba 0.224 0.587 0.394
Ba 0.051 0.505 0.063
Ba 0.511 0.262 0.070
Ba 0.390 0.082 0.737
Ba 0.833 0.329 0.735
Ba 0.698 0.330 0.395
Mg 0.949 0.672 0.892
Mg 0.255 0.851 0.550
Mg 0.671 0.880 0.435
Mg 0.624 0.994 0.244
Mg 0.950 0.165 0.903
Mg 0.266 0.333 0.566
Mg 0.624 0.508 0.228
Mg 0.227 0.107 0.438
Br 0.908 0.773 0.506
Br 0.944 0.704 0.059
Br 0.336 0.798 0.397
Br 0.271 0.589 0.925
Br 0.786 0.854 0.290
Br 0.389 0.633 0.206
Br 0.293 0.897 0.199
Br 0.433 0.703 0.592
Br 0.616 0.749 0.862
Br 0.904 0.615 0.240
Br 0.142 0.826 0.922
Br 0.946 0.635 0.719
Br 0.761 0.514 0.862
Br 0.661 0.542 0.404
Br 0.249 0.889 0.719
Br 0.652 0.946 0.078
Br 0.606 0.945 0.599
Br 0.099 0.000 0.520
Br 0.945 0.234 0.536
Br 0.950 0.198 0.071
Br 0.273 0.263 0.400
Br 0.283 0.087 0.934
Br 0.851 0.376 0.242
Br 0.469 0.142 0.210
Br 0.321 0.403 0.215
Br 0.461 0.195 0.600
Br 0.624 0.250 0.872
Br 0.969 0.078 0.292
Br 0.134 0.321 0.931
Br 0.949 0.133 0.733
Br 0.758 0.011 0.871
Br 0.553 0.038 0.408
Br 0.272 0.384 0.734
Br 0.593 0.458 0.054
Br 0.600 0.428 0.591
Br 0.094 0.469 0.524
Ba has 6 or 8 Br at 3.08–3.70 Å; Mg has 5 or 6 Br at 2.55–2.82 Å.

The relaxation of S15 on the coarser k-mesh, printed by the script:
step   energy/eV  volume/Å³  force/(eV/Å)  pressure/GPa  cycles
   1  -891.62085   1679.458        0.0879         0.519       9
   2   -891.6225   1713.253        0.0828         0.099      11
   3  -891.66513   1698.599        0.0348         0.023      10

VASP's OSZICAR for S15, on the final 4×2×2 k-mesh:
       N       E                     dE             d eps       ncg     rms          rms(c)
DAV:   1    -0.891763667339E+03   -0.89176E+03   -0.10703E+01  7020   0.817E+00    0.223E+00
DAV:   2    -0.891763441064E+03    0.22628E-03   -0.84670E-01 10065   0.331E+00    0.153E+00
DAV:   3    -0.891697489761E+03    0.65951E-01   -0.25907E-01  8265   0.101E+00    0.364E-01
DAV:   4    -0.891702225920E+03   -0.47362E-02   -0.64307E-02  8250   0.481E-01    0.255E-01
DAV:   5    -0.891702085764E+03    0.14016E-03   -0.45010E-03  9630   0.180E-01    0.132E-01
DAV:   6    -0.891701750346E+03    0.33542E-03   -0.12275E-03  8220   0.760E-02    0.327E-02
DAV:   7    -0.891701765346E+03   -0.15000E-04   -0.31483E-04 10215   0.473E-02    0.189E-02
DAV:   8    -0.891701782165E+03   -0.16819E-04   -0.12500E-04  7785   0.195E-02    0.120E-02
DAV:   9    -0.891701782267E+03   -0.10245E-06   -0.11814E-05  5175   0.136E-02
   1 F= -.89170178E+03 E0= -.89170178E+03  d E =-.701056E-11

S18, as DFT relaxed it:
P1; a 7.090, b 7.970, c 15.905, α 103.3, β 102.8, γ 90.9
Ba 0.079 0.025 0.060
Ba 0.519 0.520 0.074
Ba 0.400 0.172 0.730
Ba 0.834 0.671 0.726
Ba 0.222 0.052 0.383
Mg 0.961 0.356 0.895
Mg 0.274 0.678 0.552
Mg 0.732 0.782 0.440
Mg 0.647 0.019 0.232
Br 0.916 0.536 0.502
Br 0.962 0.420 0.064
Br 0.369 0.647 0.396
Br 0.290 0.190 0.926
Br 0.835 0.735 0.284
Br 0.435 0.277 0.202
Br 0.313 0.818 0.199
Br 0.443 0.395 0.579
Br 0.633 0.512 0.864
Br 0.952 0.216 0.249
Br 0.155 0.661 0.925
Br 0.960 0.290 0.724
Br 0.773 0.039 0.864
Br 0.672 0.098 0.407
Br 0.284 0.768 0.724
Br 0.645 0.900 0.064
Br 0.616 0.902 0.599
Br 0.086 0.968 0.543
Ba has 7 or 8 Br at 3.07–3.66 Å; Mg has 6 Br at 2.58–2.85 Å.

The relaxation of S18 on the coarser k-mesh, printed by the script:
step   energy/eV  volume/Å³  force/(eV/Å)  pressure/GPa  cycles
   1  -445.77197    841.625        0.0933         0.506       9
   2  -445.77586    858.563        0.0824         0.084      10
   3  -445.79344    850.769        0.0166         0.038       9

VASP's OSZICAR for S18, on the final 4×3×2 k-mesh:
       N       E                     dE             d eps       ncg     rms          rms(c)
DAV:   1    -0.445835265692E+03   -0.44584E+03   -0.54160E+00  3976   0.860E+00    0.150E+00
DAV:   2    -0.445841545694E+03   -0.62800E-02   -0.46920E-01  5656   0.281E+00    0.113E+00
DAV:   3    -0.445809862156E+03    0.31684E-01   -0.17705E-01  4536   0.110E+00    0.295E-01
DAV:   4    -0.445810703656E+03   -0.84150E-03   -0.37144E-02  4760   0.584E-01    0.186E-01
DAV:   5    -0.445810942604E+03   -0.23895E-03   -0.23528E-03  5568   0.185E-01    0.112E-01
DAV:   6    -0.445810621199E+03    0.32141E-03   -0.82246E-04  4664   0.772E-02    0.324E-02
DAV:   7    -0.445810626936E+03   -0.57371E-05   -0.23685E-04  5464   0.462E-02    0.134E-02
DAV:   8    -0.445810631400E+03   -0.44647E-05   -0.32022E-05  4184   0.189E-02
   1 F= -.44581063E+03 E0= -.44581063E+03  d E =-.845190E-26

S180, as DFT relaxed it:
P-1; a 5.665, b 7.331, c 38.601, α 89.9, β 89.6, γ 89.8
Ba 2i 0.241 0.246 0.028
Ba 2i 0.233 0.745 0.197
Ba 2i 0.231 0.243 0.362
Ba 2i 0.748 0.750 0.309
Ba 2i 0.752 0.254 0.141
Mg 2i 0.989 0.257 0.475
Mg 2i 0.998 0.750 0.084
Mg 2i 0.988 0.246 0.253
Mg 2i 0.009 0.760 0.425
Br 2i 0.753 0.979 0.044
Br 2i 0.744 0.478 0.213
Br 2i 0.766 0.968 0.379
Br 2i 0.751 0.813 0.143
Br 2i 0.743 0.312 0.313
Br 2i 0.760 0.904 0.475
Br 2i 0.756 0.456 0.066
Br 2i 0.745 0.956 0.234
Br 2i 0.794 0.433 0.419
Br 2i 0.234 0.186 0.194
Br 2i 0.256 0.674 0.366
Br 2i 0.239 0.045 0.103
Br 2i 0.231 0.536 0.272
Br 2i 0.271 0.068 0.434
Br 2i 0.242 0.522 0.125
Br 2i 0.233 0.011 0.291
Br 2i 0.254 0.580 0.475
Br 2i 0.756 0.313 0.975
Ba has 7 or 9 Br at 3.07–3.67 Å; Mg has 6 Br at 2.60–2.90 Å.

The relaxation of S180 on the coarser k-mesh, printed by the script:
step   energy/eV  volume/Å³  force/(eV/Å)  pressure/GPa  cycles
   1  -890.95465   1577.004        0.0718         0.631       8
   2  -890.99428   1608.744        0.0637         0.023       9
   3  -891.01148   1603.182        0.0064         0.031      11

VASP's OSZICAR for S180, on the final 4×3×1 k-mesh:
       N       E                     dE             d eps       ncg     rms          rms(c)
DAV:   1    -0.891113102841E+03   -0.89111E+03   -0.10674E+01  4050   0.818E+00    0.216E+00
DAV:   2    -0.891109250948E+03    0.38519E-02   -0.64391E-01  5880   0.297E+00    0.154E+00
DAV:   3    -0.891074492407E+03    0.34759E-01   -0.43823E-01  4800   0.112E+00    0.661E-01
DAV:   4    -0.891062961774E+03    0.11531E-01   -0.81392E-02  4800   0.595E-01    0.303E-01
DAV:   5    -0.891062988008E+03   -0.26234E-04   -0.48166E-03  5775   0.170E-01    0.186E-01
DAV:   6    -0.891062107799E+03    0.88021E-03   -0.21666E-03  4875   0.770E-02    0.485E-02
DAV:   7    -0.891062132739E+03   -0.24940E-04   -0.93828E-04  5430   0.536E-02    0.297E-02
DAV:   8    -0.891062129058E+03    0.36810E-05   -0.68579E-05  4155   0.189E-02
   1 F= -.89106213E+03 E0= -.89106213E+03  d E =-.526525E-25
